# Excerpts of the magnetic runs: SrCuHg3Au2I12

The nominal charges in SrCuHg3Au2I12 are Sr +2, Cu +2, Hg +2, Au +1 and I -1.

Starting structure, polymorph F1-1, as r²SCAN+rVV10 relaxed it
atoms  volume (Å³ an atom)
38     37.710

Our DFT code, linear response in r²SCAN+U, polymorph F1-1, in a first state, with U in = Cu 4.0 eV, cell repeated 2×1×1
Crystal: 76 atoms, lattice volume = 2865.969 Å³
Cu (atom 0 and its equivalents): n₀ = 9.9329, χ₀ = -0.0166 eV⁻¹, χ = -0.0118 eV⁻¹, U = 24.277 eV
Cu (atom 1 and its equivalents): n₀ = 9.9339, χ₀ = -0.0161 eV⁻¹, χ = -0.0115 eV⁻¹, U = 24.873 eV

Mean energy of the shell's filled levels (eV), polymorph F1-1, and the U at which r²SCAN+U meets HSE06: U in + (HSE06 − at U in) / (at U in + 1 − at U in)
element  measured from                      HSE06  at U in  at U in + 1  U (eV)
Cu       the mean of the filled I p levels  0.328  -0.294   -0.721       2.54

U by element, polymorph F1-1. The U used comes from the state before the last search, as the mean over that element's sites, and the last column is how far it moves when recalculated in that search's lowest state
element  U used (eV)  from              change (eV)
Cu       2.54         matched to HSE06  no usable value

Occupation-matrix control in r²SCAN+U, polymorph F1-1, Cu with 10 electrons: 1 of 1 starts converged (the shell has 1 high-spin filling), and the lowest 1 are listed
start                                     above lowest (eV an ion)  gap (eV)  moments (μB)
↑ z2 xz yz x2-y2 xy, ↓ z2 xz yz x2-y2 xy  0.0000                    0.88      Cu +0.00,+0.00

Our DFT code, U-ramping in r²SCAN+U, polymorph F1-1 (some columns)
ramp step   1: up U = 0.0000 eV  F+E_penalty+E_count = -336684.76418157 eV  (n_scf = 27, accepted)
ramp step   2: up U = 0.2500 eV  F+E_penalty+E_count = -336684.73969606 eV  (n_scf = 12, accepted)
ramp step   3: up U = 0.5000 eV  F+E_penalty+E_count = -336684.71594878 eV  (n_scf = 11, accepted)
ramp step   4: up U = 1.0000 eV  F+E_penalty+E_count = -336684.67049996 eV  (n_scf = 12, accepted)
ramp step   5: up U = 1.5000 eV  F+E_penalty+E_count = -336684.62753374 eV  (n_scf = 12, accepted)
ramp step   6: up U = 2.2500 eV  F+E_penalty+E_count = -336684.56719928 eV  (n_scf = 12, accepted)
ramp step   7: up U = 2.5400 eV  F+E_penalty+E_count = -336684.54506491 eV  (n_scf = 11, accepted)

The routes to the ground state at that U, polymorph F1-1. Each is named for its start, which the run is free to leave. The fillings tried have the nominal charge's count of electrons, or one within an electron of it. Where none of them beat the state that the search began with, an element's lowest filling is that state's
route                          E (eV)         gap (eV)  moments (μB)
lowest of all                  -336684.54506  0.877     Cu -0.00,-0.00
each element's lowest filling  -336684.54506  0.878     Cu +0.00,+0.00
Our code's search              -336684.54506  0.877     Cu +0.00,+0.00
U-ramping                      -336684.54506  0.877     Cu -0.00,-0.00

Starting structure, polymorph S1, as r²SCAN+rVV10 relaxed it
atoms  volume (Å³ an atom)
38     37.997

Our DFT code, linear response in r²SCAN+U, polymorph S1, in a first state, with U in = Cu 4.0 eV, cell repeated 2×1×1
Crystal: 76 atoms, lattice volume = 2887.766 Å³
Cu (atom 0 and its equivalents): n₀ = 9.9310, χ₀ = -0.0166 eV⁻¹, χ = -0.0118 eV⁻¹, U = 24.567 eV
Cu (atom 1 and its equivalents): n₀ = 9.9308, χ₀ = -0.0166 eV⁻¹, χ = -0.0118 eV⁻¹, U = 24.668 eV

Mean energy of the shell's filled levels (eV), polymorph S1, and the U at which r²SCAN+U meets HSE06: U in + (HSE06 − at U in) / (at U in + 1 − at U in)
element  measured from                      HSE06  at U in  at U in + 1  U (eV)
Cu       the mean of the filled I p levels  0.233  -0.388   -0.813       2.54

U by element, polymorph S1. The U used comes from the state before the last search, as the mean over that element's sites, and the last column is how far it moves when recalculated in that search's lowest state
element  U used (eV)  from              change (eV)
Cu       2.54         matched to HSE06  no usable value

Occupation-matrix control in r²SCAN+U, polymorph S1, Cu with 10 electrons: 1 of 1 starts converged (the shell has 1 high-spin filling), and the lowest 1 are listed
start                                     above lowest (eV an ion)  gap (eV)  moments (μB)
↑ z2 xz yz x2-y2 xy, ↓ z2 xz yz x2-y2 xy  0.0000                    0.52      Cu +0.00,+0.00

Our DFT code, U-ramping in r²SCAN+U, polymorph S1 (some columns)
ramp step   1: up U = 0.0000 eV  F+E_penalty+E_count = -336684.93379917 eV  (n_scf = 22, accepted)
ramp step   2: up U = 0.2500 eV  F+E_penalty+E_count = -336684.90865537 eV  (n_scf = 11, accepted)
ramp step   3: up U = 0.5000 eV  F+E_penalty+E_count = -336684.88424613 eV  (n_scf = 11, accepted)
ramp step   4: up U = 1.0000 eV  F+E_penalty+E_count = -336684.83746507 eV  (n_scf = 12, accepted)
ramp step   5: up U = 1.5000 eV  F+E_penalty+E_count = -336684.79316082 eV  (n_scf = 12, accepted)
ramp step   6: up U = 2.2500 eV  F+E_penalty+E_count = -336684.73082224 eV  (n_scf = 12, accepted)
ramp step   7: up U = 2.5400 eV  F+E_penalty+E_count = -336684.70791734 eV  (n_scf = 11, accepted)

The routes to the ground state at that U, polymorph S1. Each is named for its start, which the run is free to leave. The fillings tried have the nominal charge's count of electrons, or one within an electron of it. Where none of them beat the state that the search began with, an element's lowest filling is that state's
route                          E (eV)         gap (eV)  moments (μB)
lowest of all                  -336684.70792  0.52      Cu -0.00,+0.00
each element's lowest filling  -336684.70791  0.52      Cu +0.00,+0.00
Our code's search              -336684.70792  0.52      Cu +0.00,+0.00
U-ramping                      -336684.70792  0.52      Cu -0.00,+0.00

Starting structure, polymorph S455, as r²SCAN+rVV10 relaxed it
atoms  volume (Å³ an atom)
19     37.902

Our DFT code, linear response in r²SCAN+U, polymorph S455, in a first state, with U in = Cu 4.0 eV, cell repeated 2×1×1
Crystal: 38 atoms, lattice volume = 1440.260 Å³
Cu (atom 0 and its equivalents): n₀ = 9.8813, χ₀ = -0.0618 eV⁻¹, χ = -0.0325 eV⁻¹, U = 14.525 eV

Mean energy of the shell's filled levels (eV), polymorph S455, and the U at which r²SCAN+U meets HSE06: U in + (HSE06 − at U in) / (at U in + 1 − at U in)
element  measured from                      HSE06  at U in  at U in + 1  U (eV)
Cu       the mean of the filled I p levels  -0.61  -0.918   -1.281       3.15

U by element, polymorph S455. The U used comes from the state before the last search, as the mean over that element's sites, and the last column is how far it moves when recalculated in that search's lowest state
element  U used (eV)  from              change (eV)
Cu       3.15         matched to HSE06  no usable value

Occupation-matrix control in r²SCAN+U, polymorph S455, Cu with 10 electrons: 1 of 1 starts converged (the shell has 1 high-spin filling), and the lowest 1 are listed. Heights are counted from the state that the search began with, which lies below them all
start                                     above lowest (eV an ion)  gap (eV)  moments (μB)
↑ z2 xz yz x2-y2 xy, ↓ z2 xz yz x2-y2 xy  0.0035                    0.00      Cu +0.00

Our DFT code, U-ramping in r²SCAN+U, polymorph S455 (some columns)
ramp step   1: up U = 0.0000 eV  F+E_penalty+E_count = -168342.42260858 eV  (n_scf = 24, accepted)
ramp step   2: up U = 0.2500 eV  F+E_penalty+E_count = -168342.39954781 eV  (n_scf = 12, accepted)
ramp step   3: up U = 0.5000 eV  F+E_penalty+E_count = -168342.37714804 eV  (n_scf = 12, accepted)
ramp step   4: up U = 1.0000 eV  F+E_penalty+E_count = -168342.33428918 eV  (n_scf = 13, accepted)
ramp step   5: up U = 1.5000 eV  F+E_penalty+E_count = -168342.29393853 eV  (n_scf = 12, accepted)
ramp step   6: up U = 2.2500 eV  F+E_penalty+E_count = -168342.23787535 eV  (n_scf = 13, accepted)
ramp step   7: up U = 3.0000 eV  F+E_penalty+E_count = -168342.18679226 eV  (n_scf = 12, accepted)
ramp step   8: up U = 3.1500 eV  F+E_penalty+E_count = -168342.17713340 eV  (n_scf = 10, accepted)

The routes to the ground state at that U, polymorph S455. Each is named for its start, which the run is free to leave. The fillings tried have the nominal charge's count of electrons, or one within an electron of it. Where none of them beat the state that the search began with, an element's lowest filling is that state's
route                          E (eV)         gap (eV)  moments (μB)
lowest of all                  -168342.17505  0.0       Cu +0.03
each element's lowest filling  -168342.17505  0.0       Cu +0.03
Our code's search              -168342.17505  0.0       Cu +0.03
U-ramping                      -168342.17505  0.0       Cu +0.03

Starting structure, polymorph F1-1 (state F1-1, run again), as r²SCAN+rVV10 relaxed it
atoms  volume (Å³ an atom)
38     37.710

Our DFT code, linear response in r²SCAN+U, polymorph F1-1, in a first state, with U in = Cu 4.0 eV, cell repeated 2×1×1
Crystal: 76 atoms, lattice volume = 2865.969 Å³
Cu (atom 0 and its equivalents): n₀ = 9.9329, χ₀ = -0.0166 eV⁻¹, χ = -0.0118 eV⁻¹, U = 24.277 eV
Cu (atom 1 and its equivalents): n₀ = 9.9339, χ₀ = -0.0161 eV⁻¹, χ = -0.0115 eV⁻¹, U = 24.873 eV

Mean energy of the shell's filled levels (eV), polymorph F1-1, and the U at which r²SCAN+U meets HSE06: U in + (HSE06 − at U in) / (at U in + 1 − at U in)
element  measured from                      HSE06  at U in  at U in + 1  U (eV)
Cu       the mean of the filled I p levels  0.328  -0.294   -0.721       2.54

U by element, polymorph F1-1. The U used comes from the state before the last search, as the mean over that element's sites, and the last column is how far it moves when recalculated in that search's lowest state
element  U used (eV)  from              change (eV)
Cu       2.54         matched to HSE06  no usable value

Occupation-matrix control in r²SCAN+U, polymorph F1-1, Cu with 10 electrons: 1 of 1 starts converged (the shell has 1 high-spin filling), and the lowest 1 are listed
start                                     above lowest (eV an ion)  gap (eV)  moments (μB)
↑ z2 xz yz x2-y2 xy, ↓ z2 xz yz x2-y2 xy  0.0000                    0.88      Cu +0.00,+0.00

Our DFT code, U-ramping in r²SCAN+U, polymorph F1-1 (some columns)
ramp step   1: up U = 0.0000 eV  F+E_penalty+E_count = -336684.76418157 eV  (n_scf = 27, accepted)
ramp step   2: up U = 0.2500 eV  F+E_penalty+E_count = -336684.73969606 eV  (n_scf = 12, accepted)
ramp step   3: up U = 0.5000 eV  F+E_penalty+E_count = -336684.71594878 eV  (n_scf = 11, accepted)
ramp step   4: up U = 1.0000 eV  F+E_penalty+E_count = -336684.67049996 eV  (n_scf = 12, accepted)
ramp step   5: up U = 1.5000 eV  F+E_penalty+E_count = -336684.62753374 eV  (n_scf = 12, accepted)
ramp step   6: up U = 2.2500 eV  F+E_penalty+E_count = -336684.56719928 eV  (n_scf = 12, accepted)
ramp step   7: up U = 2.5400 eV  F+E_penalty+E_count = -336684.54506491 eV  (n_scf = 11, accepted)

The routes to the ground state at that U, polymorph F1-1. Each is named for its start, which the run is free to leave. The fillings tried have the nominal charge's count of electrons, or one within an electron of it. Where none of them beat the state that the search began with, an element's lowest filling is that state's
route                          E (eV)         gap (eV)  moments (μB)
lowest of all                  -336684.54506  0.877     Cu -0.00,-0.00
each element's lowest filling  -336684.54506  0.878     Cu +0.00,+0.00
Our code's search              -336684.54506  0.877     Cu +0.00,+0.00
U-ramping                      -336684.54506  0.877     Cu -0.00,-0.00

Starting structure, polymorph S12 (state S7), as r²SCAN+rVV10 relaxed it
atoms  volume (Å³ an atom)
38     38.472

Our DFT code, linear response in r²SCAN+U, polymorph S12, in a first state, with U in = Cu 4.0 eV, cell repeated 2×1×1
Crystal: 76 atoms, lattice volume = 2923.855 Å³
Cu (atom 0 and its equivalents): n₀ = 9.9274, χ₀ = -0.0260 eV⁻¹, χ = -0.0182 eV⁻¹, U = 16.473 eV
Cu (atom 1 and its equivalents): n₀ = 9.9281, χ₀ = -0.0244 eV⁻¹, χ = -0.0172 eV⁻¹, U = 17.076 eV

Mean energy of the shell's filled levels (eV), polymorph S12, and the U at which r²SCAN+U meets HSE06: U in + (HSE06 − at U in) / (at U in + 1 − at U in)
element  measured from                      HSE06  at U in  at U in + 1  U (eV)
Cu       the mean of the filled I p levels  0.537  -0.039   -0.451       2.6

U by element, polymorph S12. The U used comes from the state before the last search, as the mean over that element's sites, and the last column is how far it moves when recalculated in that search's lowest state
element  U used (eV)  from              change (eV)
Cu       2.6          matched to HSE06  no usable value

Occupation-matrix control in r²SCAN+U, polymorph S12, Cu with 10 electrons: 1 of 1 starts converged (the shell has 1 high-spin filling), and the lowest 1 are listed
start                                     above lowest (eV an ion)  gap (eV)  moments (μB)
↑ z2 xz yz x2-y2 xy, ↓ z2 xz yz x2-y2 xy  0.0000                    0.84      Cu +0.00,+0.00

Our DFT code, U-ramping in r²SCAN+U, polymorph S12 (some columns)
ramp step   1: up U = 0.0000 eV  F+E_penalty+E_count = -336684.84684191 eV  (n_scf = 25, accepted)
ramp step   2: up U = 0.2500 eV  F+E_penalty+E_count = -336684.81489557 eV  (n_scf = 12, accepted)
ramp step   3: up U = 0.5000 eV  F+E_penalty+E_count = -336684.78429801 eV  (n_scf = 12, accepted)
ramp step   4: up U = 1.0000 eV  F+E_penalty+E_count = -336684.72688791 eV  (n_scf = 12, accepted)
ramp step   5: up U = 1.5000 eV  F+E_penalty+E_count = -336684.67408087 eV  (n_scf = 12, accepted)
ramp step   6: up U = 2.2500 eV  F+E_penalty+E_count = -336684.60236652 eV  (n_scf = 12, accepted)
ramp step   7: up U = 2.6000 eV  F+E_penalty+E_count = -336684.57158284 eV  (n_scf = 12, accepted)

The routes to the ground state at that U, polymorph S12. Each is named for its start, which the run is free to leave. The fillings tried have the nominal charge's count of electrons, or one within an electron of it. Where none of them beat the state that the search began with, an element's lowest filling is that state's
route                          E (eV)         gap (eV)  moments (μB)
lowest of all                  -336684.57158  0.838     Cu -0.00,-0.00
each element's lowest filling  -336684.57158  0.838     Cu +0.00,+0.00
Our code's search              -336684.57158  0.838     Cu +0.00,+0.00
U-ramping                      -336684.57158  0.838     Cu -0.00,-0.00

Starting structure, polymorph S2, as r²SCAN+rVV10 relaxed it
atoms  volume (Å³ an atom)
38     37.964

Our DFT code, linear response in r²SCAN+U, polymorph S2, in a first state, with U in = Cu 4.0 eV, cell repeated 2×1×1
Crystal: 76 atoms, lattice volume = 2885.239 Å³
Cu (atom 0 and its equivalents): n₀ = 9.9318, χ₀ = -0.0165 eV⁻¹, χ = -0.0118 eV⁻¹, U = 24.555 eV
Cu (atom 1 and its equivalents): n₀ = 9.9309, χ₀ = -0.0166 eV⁻¹, χ = -0.0117 eV⁻¹, U = 24.816 eV

Mean energy of the shell's filled levels (eV), polymorph S2, and the U at which r²SCAN+U meets HSE06: U in + (HSE06 − at U in) / (at U in + 1 − at U in)
element  measured from                      HSE06  at U in  at U in + 1  U (eV)
Cu       the mean of the filled I p levels  0.265  -0.357   -0.781       2.53

U by element, polymorph S2. The U used comes from the state before the last search, as the mean over that element's sites, and the last column is how far it moves when recalculated in that search's lowest state
element  U used (eV)  from              change (eV)
Cu       2.53         matched to HSE06  no usable value

Occupation-matrix control in r²SCAN+U, polymorph S2, Cu with 10 electrons: 1 of 1 starts converged (the shell has 1 high-spin filling), and the lowest 1 are listed
start                                     above lowest (eV an ion)  gap (eV)  moments (μB)
↑ z2 xz yz x2-y2 xy, ↓ z2 xz yz x2-y2 xy  0.0000                    0.55      Cu +0.00,+0.00

Our DFT code, U-ramping in r²SCAN+U, polymorph S2 (some columns)
ramp step   1: up U = 0.0000 eV  F+E_penalty+E_count = -336684.82416316 eV  (n_scf = 23, accepted)
ramp step   2: up U = 0.2500 eV  F+E_penalty+E_count = -336684.79914437 eV  (n_scf = 12, accepted)
ramp step   3: up U = 0.5000 eV  F+E_penalty+E_count = -336684.77486212 eV  (n_scf = 11, accepted)
ramp step   4: up U = 1.0000 eV  F+E_penalty+E_count = -336684.72833803 eV  (n_scf = 12, accepted)
ramp step   5: up U = 1.5000 eV  F+E_penalty+E_count = -336684.68429123 eV  (n_scf = 12, accepted)
ramp step   6: up U = 2.2500 eV  F+E_penalty+E_count = -336684.62233393 eV  (n_scf = 12, accepted)
ramp step   7: up U = 2.5300 eV  F+E_penalty+E_count = -336684.60034828 eV  (n_scf = 11, accepted)

The routes to the ground state at that U, polymorph S2. Each is named for its start, which the run is free to leave. The fillings tried have the nominal charge's count of electrons, or one within an electron of it. Where none of them beat the state that the search began with, an element's lowest filling is that state's
route                          E (eV)         gap (eV)  moments (μB)
lowest of all                  -336684.60035  0.554     Cu +0.00,+0.00
each element's lowest filling  -336684.60034  0.555     Cu +0.00,+0.00
Our code's search              -336684.60035  0.554     Cu +0.00,+0.00
U-ramping                      -336684.60035  0.554     Cu +0.00,+0.00

Starting structure, polymorph S4, as r²SCAN+rVV10 relaxed it
atoms  volume (Å³ an atom)
38     38.760

Our DFT code, linear response in r²SCAN+U, polymorph S4, in a first state, with U in = Cu 4.0 eV, cell repeated 2×1×1
Crystal: 76 atoms, lattice volume = 2945.792 Å³
Cu (atom 0 and its equivalents): n₀ = 9.9285, χ₀ = -0.0251 eV⁻¹, χ = -0.0177 eV⁻¹, U = 16.821 eV
Cu (atom 1 and its equivalents): n₀ = 9.9277, χ₀ = -0.0248 eV⁻¹, χ = -0.0175 eV⁻¹, U = 16.867 eV

Mean energy of the shell's filled levels (eV), polymorph S4, and the U at which r²SCAN+U meets HSE06: U in + (HSE06 − at U in) / (at U in + 1 − at U in)
element  measured from                      HSE06  at U in  at U in + 1  U (eV)
Cu       the mean of the filled I p levels  0.514  -0.063   -0.471       2.59

U by element, polymorph S4. The U used comes from the state before the last search, as the mean over that element's sites, and the last column is how far it moves when recalculated in that search's lowest state
element  U used (eV)  from              change (eV)
Cu       2.59         matched to HSE06  no usable value

Occupation-matrix control in r²SCAN+U, polymorph S4, Cu with 10 electrons: 1 of 1 starts converged (the shell has 1 high-spin filling), and the lowest 1 are listed
start                                     above lowest (eV an ion)  gap (eV)  moments (μB)
↑ z2 xz yz x2-y2 xy, ↓ z2 xz yz x2-y2 xy  0.0000                    0.79      Cu +0.00,+0.00

Our DFT code, U-ramping in r²SCAN+U, polymorph S4 (some columns)
ramp step   1: up U = 0.0000 eV  F+E_penalty+E_count = -336684.87899771 eV  (n_scf = 25, accepted)
ramp step   2: up U = 0.2500 eV  F+E_penalty+E_count = -336684.84716217 eV  (n_scf = 12, accepted)
ramp step   3: up U = 0.5000 eV  F+E_penalty+E_count = -336684.81667211 eV  (n_scf = 12, accepted)
ramp step   4: up U = 1.0000 eV  F+E_penalty+E_count = -336684.75946889 eV  (n_scf = 12, accepted)
ramp step   5: up U = 1.5000 eV  F+E_penalty+E_count = -336684.70685975 eV  (n_scf = 12, accepted)
ramp step   6: up U = 2.2500 eV  F+E_penalty+E_count = -336684.63542726 eV  (n_scf = 12, accepted)
ramp step   7: up U = 2.5900 eV  F+E_penalty+E_count = -336684.60562345 eV  (n_scf = 12, accepted)

The routes to the ground state at that U, polymorph S4. Each is named for its start, which the run is free to leave. The fillings tried have the nominal charge's count of electrons, or one within an electron of it. Where none of them beat the state that the search began with, an element's lowest filling is that state's
route                          E (eV)         gap (eV)  moments (μB)
lowest of all                  -336684.60562  0.793     Cu -0.00,-0.00
each element's lowest filling  -336684.60562  0.794     Cu +0.00,+0.00
Our code's search              -336684.60562  0.793     Cu +0.00,+0.00
U-ramping                      -336684.60562  0.793     Cu -0.00,-0.00

Starting structure, polymorph S44, as r²SCAN+rVV10 relaxed it
atoms  volume (Å³ an atom)
38     38.979

Our DFT code, linear response in r²SCAN+U, polymorph S44, in a first state, with U in = Cu 4.0 eV, cell repeated 2×1×1
Crystal: 76 atoms, lattice volume = 2962.390 Å³
Cu (atom 0 and its equivalents): n₀ = 9.9282, χ₀ = -0.0247 eV⁻¹, χ = -0.0174 eV⁻¹, U = 16.874 eV
Cu (atom 1 and its equivalents): n₀ = 9.9280, χ₀ = -0.0245 eV⁻¹, χ = -0.0173 eV⁻¹, U = 17.042 eV

Mean energy of the shell's filled levels (eV), polymorph S44, and the U at which r²SCAN+U meets HSE06: U in + (HSE06 − at U in) / (at U in + 1 − at U in)
element  measured from                      HSE06  at U in  at U in + 1  U (eV)
Cu       the mean of the filled I p levels  0.533  -0.041   -0.454       2.61

U by element, polymorph S44. The U used comes from the state before the last search, as the mean over that element's sites, and the last column is how far it moves when recalculated in that search's lowest state
element  U used (eV)  from              change (eV)
Cu       2.61         matched to HSE06  no usable value

Occupation-matrix control in r²SCAN+U, polymorph S44, Cu with 10 electrons: 1 of 1 starts converged (the shell has 1 high-spin filling), and the lowest 1 are listed
start                                     above lowest (eV an ion)  gap (eV)  moments (μB)
↑ z2 xz yz x2-y2 xy, ↓ z2 xz yz x2-y2 xy  0.0000                    0.84      Cu +0.00,+0.00

Our DFT code, U-ramping in r²SCAN+U, polymorph S44 (some columns)
ramp step   1: up U = 0.0000 eV  F+E_penalty+E_count = -336684.89937823 eV  (n_scf = 26, accepted)
ramp step   2: up U = 0.2500 eV  F+E_penalty+E_count = -336684.86776380 eV  (n_scf = 12, accepted)
ramp step   3: up U = 0.5000 eV  F+E_penalty+E_count = -336684.83748105 eV  (n_scf = 12, accepted)
ramp step   4: up U = 1.0000 eV  F+E_penalty+E_count = -336684.78064776 eV  (n_scf = 12, accepted)
ramp step   5: up U = 1.5000 eV  F+E_penalty+E_count = -336684.72834658 eV  (n_scf = 12, accepted)
ramp step   6: up U = 2.2500 eV  F+E_penalty+E_count = -336684.65726317 eV  (n_scf = 12, accepted)
ramp step   7: up U = 2.6100 eV  F+E_penalty+E_count = -336684.62587527 eV  (n_scf = 12, accepted)

The routes to the ground state at that U, polymorph S44. Each is named for its start, which the run is free to leave. The fillings tried have the nominal charge's count of electrons, or one within an electron of it. Where none of them beat the state that the search began with, an element's lowest filling is that state's
route                          E (eV)         gap (eV)  moments (μB)
lowest of all                  -336684.62588  0.843     Cu +0.00,-0.00
each element's lowest filling  -336684.62587  0.843     Cu +0.00,+0.00
Our code's search              -336684.62588  0.843     Cu +0.00,+0.00
U-ramping                      -336684.62588  0.843     Cu +0.00,-0.00

Starting structure, polymorph S46, as r²SCAN+rVV10 relaxed it
atoms  volume (Å³ an atom)
38     38.766

Our DFT code, linear response in r²SCAN+U, polymorph S46, in a first state, with U in = Cu 4.0 eV, cell repeated 2×1×1
Crystal: 76 atoms, lattice volume = 2946.238 Å³
Cu (atom 0 and its equivalents): n₀ = 9.9272, χ₀ = -0.0256 eV⁻¹, χ = -0.0179 eV⁻¹, U = 16.640 eV
Cu (atom 1 and its equivalents): n₀ = 9.9267, χ₀ = -0.0252 eV⁻¹, χ = -0.0177 eV⁻¹, U = 16.858 eV

Mean energy of the shell's filled levels (eV), polymorph S46, and the U at which r²SCAN+U meets HSE06: U in + (HSE06 − at U in) / (at U in + 1 − at U in)
element  measured from                      HSE06  at U in  at U in + 1  U (eV)
Cu       the mean of the filled I p levels  0.504  -0.068   -0.48        2.61

U by element, polymorph S46. The U used comes from the state before the last search, as the mean over that element's sites, and the last column is how far it moves when recalculated in that search's lowest state
element  U used (eV)  from              change (eV)
Cu       2.61         matched to HSE06  no usable value

Occupation-matrix control in r²SCAN+U, polymorph S46, Cu with 10 electrons: 1 of 1 starts converged (the shell has 1 high-spin filling), and the lowest 1 are listed
start                                     above lowest (eV an ion)  gap (eV)  moments (μB)
↑ z2 xz yz x2-y2 xy, ↓ z2 xz yz x2-y2 xy  0.0000                    0.83      Cu +0.00,+0.00

Our DFT code, U-ramping in r²SCAN+U, polymorph S46 (some columns)
ramp step   1: up U = 0.0000 eV  F+E_penalty+E_count = -336684.85849559 eV  (n_scf = 25, accepted)
ramp step   2: up U = 0.2500 eV  F+E_penalty+E_count = -336684.82639049 eV  (n_scf = 12, accepted)
ramp step   3: up U = 0.5000 eV  F+E_penalty+E_count = -336684.79562283 eV  (n_scf = 12, accepted)
ramp step   4: up U = 1.0000 eV  F+E_penalty+E_count = -336684.73784805 eV  (n_scf = 12, accepted)
ramp step   5: up U = 1.5000 eV  F+E_penalty+E_count = -336684.68465718 eV  (n_scf = 12, accepted)
ramp step   6: up U = 2.2500 eV  F+E_penalty+E_count = -336684.61235717 eV  (n_scf = 12, accepted)
ramp step   7: up U = 2.6100 eV  F+E_penalty+E_count = -336684.58043792 eV  (n_scf = 12, accepted)

The routes to the ground state at that U, polymorph S46. Each is named for its start, which the run is free to leave. The fillings tried have the nominal charge's count of electrons, or one within an electron of it. Where none of them beat the state that the search began with, an element's lowest filling is that state's
route                          E (eV)         gap (eV)  moments (μB)
lowest of all                  -336684.58044  0.826     Cu -0.00,-0.00
each element's lowest filling  -336684.58043  0.827     Cu +0.00,+0.00
Our code's search              -336684.58044  0.826     Cu +0.00,+0.00
U-ramping                      -336684.58044  0.826     Cu -0.00,-0.00

Starting structure, polymorph S5, as r²SCAN+rVV10 relaxed it
atoms  volume (Å³ an atom)
38     38.468

Our DFT code, linear response in r²SCAN+U, polymorph S5, in a first state, with U in = Cu 4.0 eV, cell repeated 2×1×1
Crystal: 76 atoms, lattice volume = 2923.580 Å³
Cu (atom 0 and its equivalents): n₀ = 9.9280, χ₀ = -0.0259 eV⁻¹, χ = -0.0182 eV⁻¹, U = 16.420 eV
Cu (atom 1 and its equivalents): n₀ = 9.9271, χ₀ = -0.0251 eV⁻¹, χ = -0.0177 eV⁻¹, U = 16.786 eV

Mean energy of the shell's filled levels (eV), polymorph S5, and the U at which r²SCAN+U meets HSE06: U in + (HSE06 − at U in) / (at U in + 1 − at U in)
element  measured from                      HSE06  at U in  at U in + 1  U (eV)
Cu       the mean of the filled I p levels  0.539  -0.038   -0.448       2.59

U by element, polymorph S5. The U used comes from the state before the last search, as the mean over that element's sites, and the last column is how far it moves when recalculated in that search's lowest state
element  U used (eV)  from              change (eV)
Cu       2.59         matched to HSE06  no usable value

Occupation-matrix control in r²SCAN+U, polymorph S5, Cu with 10 electrons: 1 of 1 starts converged (the shell has 1 high-spin filling), and the lowest 1 are listed
start                                     above lowest (eV an ion)  gap (eV)  moments (μB)
↑ z2 xz yz x2-y2 xy, ↓ z2 xz yz x2-y2 xy  0.0000                    0.79      Cu +0.00,+0.00

Our DFT code, U-ramping in r²SCAN+U, polymorph S5 (some columns)
ramp step   1: up U = 0.0000 eV  F+E_penalty+E_count = -336684.84477424 eV  (n_scf = 29, accepted)
ramp step   2: up U = 0.2500 eV  F+E_penalty+E_count = -336684.81251209 eV  (n_scf = 12, accepted)
ramp step   3: up U = 0.5000 eV  F+E_penalty+E_count = -336684.78162083 eV  (n_scf = 12, accepted)
ramp step   4: up U = 1.0000 eV  F+E_penalty+E_count = -336684.72369083 eV  (n_scf = 12, accepted)
ramp step   5: up U = 1.5000 eV  F+E_penalty+E_count = -336684.67045212 eV  (n_scf = 12, accepted)
ramp step   6: up U = 2.2500 eV  F+E_penalty+E_count = -336684.59824032 eV  (n_scf = 12, accepted)
ramp step   7: up U = 2.5900 eV  F+E_penalty+E_count = -336684.56814043 eV  (n_scf = 12, accepted)

The routes to the ground state at that U, polymorph S5. Each is named for its start, which the run is free to leave. The fillings tried have the nominal charge's count of electrons, or one within an electron of it. Where none of them beat the state that the search began with, an element's lowest filling is that state's
route                          E (eV)         gap (eV)  moments (μB)
lowest of all                  -336684.56814  0.788     Cu -0.00,-0.00
each element's lowest filling  -336684.56814  0.788     Cu +0.00,+0.00
Our code's search              -336684.56814  0.788     Cu +0.00,+0.00
U-ramping                      -336684.56814  0.788     Cu -0.00,-0.00

Starting structure, polymorph S59, as r²SCAN+rVV10 relaxed it
atoms  volume (Å³ an atom)
38     39.271

Our DFT code, linear response in r²SCAN+U, polymorph S59, in a first state, with U in = Cu 4.0 eV, cell repeated 2×1×1
Crystal: 76 atoms, lattice volume = 2984.565 Å³
Cu (atom 0 and its equivalents): n₀ = 9.9268, χ₀ = -0.0256 eV⁻¹, χ = -0.0180 eV⁻¹, U = 16.577 eV
Cu (atom 1 and its equivalents): n₀ = 9.9252, χ₀ = -0.0273 eV⁻¹, χ = -0.0190 eV⁻¹, U = 16.082 eV

Mean energy of the shell's filled levels (eV), polymorph S59, and the U at which r²SCAN+U meets HSE06: U in + (HSE06 − at U in) / (at U in + 1 − at U in)
element  measured from                      HSE06  at U in  at U in + 1  U (eV)
Cu       the mean of the filled I p levels  0.464  -0.102   -0.512       2.62

U by element, polymorph S59. The U used comes from the state before the last search, as the mean over that element's sites, and the last column is how far it moves when recalculated in that search's lowest state
element  U used (eV)  from              change (eV)
Cu       2.62         matched to HSE06  no usable value

Occupation-matrix control in r²SCAN+U, polymorph S59, Cu with 10 electrons: 1 of 1 starts converged (the shell has 1 high-spin filling), and the lowest 1 are listed
start                                     above lowest (eV an ion)  gap (eV)  moments (μB)
↑ z2 xz yz x2-y2 xy, ↓ z2 xz yz x2-y2 xy  0.0000                    0.83      Cu +0.00,+0.00

Our DFT code, U-ramping in r²SCAN+U, polymorph S59 (some columns)
ramp step   1: up U = 0.0000 eV  F+E_penalty+E_count = -336684.88695060 eV  (n_scf = 25, accepted)
ramp step   2: up U = 0.2500 eV  F+E_penalty+E_count = -336684.85424673 eV  (n_scf = 12, accepted)
ramp step   3: up U = 0.5000 eV  F+E_penalty+E_count = -336684.82289850 eV  (n_scf = 12, accepted)
ramp step   4: up U = 1.0000 eV  F+E_penalty+E_count = -336684.76402706 eV  (n_scf = 12, accepted)
ramp step   5: up U = 1.5000 eV  F+E_penalty+E_count = -336684.70983813 eV  (n_scf = 12, accepted)
ramp step   6: up U = 2.2500 eV  F+E_penalty+E_count = -336684.63624287 eV  (n_scf = 14, accepted)
ramp step   7: up U = 2.6200 eV  F+E_penalty+E_count = -336684.60291077 eV  (n_scf = 12, accepted)

The routes to the ground state at that U, polymorph S59. Each is named for its start, which the run is free to leave. The fillings tried have the nominal charge's count of electrons, or one within an electron of it. Where none of them beat the state that the search began with, an element's lowest filling is that state's
route                          E (eV)         gap (eV)  moments (μB)
lowest of all                  -336684.60291  0.827     Cu -0.00,+0.00
each element's lowest filling  -336684.6029   0.827     Cu +0.00,+0.00
Our code's search              -336684.60291  0.827     Cu +0.00,+0.00
U-ramping                      -336684.60291  0.827     Cu -0.00,+0.00

Starting structure, polymorph S65, as r²SCAN+rVV10 relaxed it
atoms  volume (Å³ an atom)
38     39.335

Our DFT code, linear response in r²SCAN+U, polymorph S65, in a first state, with U in = Cu 4.0 eV, cell repeated 2×1×1
Crystal: 76 atoms, lattice volume = 2989.421 Å³
Cu (atom 0 and its equivalents): n₀ = 9.9221, χ₀ = -0.0252 eV⁻¹, χ = -0.0174 eV⁻¹, U = 17.667 eV
Cu (atom 1 and its equivalents): n₀ = 9.9241, χ₀ = -0.0281 eV⁻¹, χ = -0.0194 eV⁻¹, U = 15.949 eV

Mean energy of the shell's filled levels (eV), polymorph S65, and the U at which r²SCAN+U meets HSE06: U in + (HSE06 − at U in) / (at U in + 1 − at U in)
element  measured from                      HSE06  at U in  at U in + 1  U (eV)
Cu       the mean of the filled I p levels  0.411  -0.141   -0.552       2.66

U by element, polymorph S65. The U used comes from the state before the last search, as the mean over that element's sites, and the last column is how far it moves when recalculated in that search's lowest state
element  U used (eV)  from              change (eV)
Cu       2.66         matched to HSE06  no usable value

Occupation-matrix control in r²SCAN+U, polymorph S65, Cu with 10 electrons: 1 of 1 starts converged (the shell has 1 high-spin filling), and the lowest 1 are listed
start                                     above lowest (eV an ion)  gap (eV)  moments (μB)
↑ z2 xz yz x2-y2 xy, ↓ z2 xz yz x2-y2 xy  0.0000                    0.71      Cu +0.00,+0.00

Our DFT code, U-ramping in r²SCAN+U, polymorph S65 (some columns)
ramp step   1: up U = 0.0000 eV  F+E_penalty+E_count = -336684.95253225 eV  (n_scf = 30, accepted)
ramp step   2: up U = 0.2500 eV  F+E_penalty+E_count = -336684.91932035 eV  (n_scf = 12, accepted)
ramp step   3: up U = 0.5000 eV  F+E_penalty+E_count = -336684.88745582 eV  (n_scf = 12, accepted)
ramp step   4: up U = 1.0000 eV  F+E_penalty+E_count = -336684.82751901 eV  (n_scf = 12, accepted)
ramp step   5: up U = 1.5000 eV  F+E_penalty+E_count = -336684.77220922 eV  (n_scf = 12, accepted)
ramp step   6: up U = 2.2500 eV  F+E_penalty+E_count = -336684.69681324 eV  (n_scf = 14, accepted)
ramp step   7: up U = 2.6600 eV  F+E_penalty+E_count = -336684.65894152 eV  (n_scf = 12, accepted)

The routes to the ground state at that U, polymorph S65. Each is named for its start, which the run is free to leave. The fillings tried have the nominal charge's count of electrons, or one within an electron of it. Where none of them beat the state that the search began with, an element's lowest filling is that state's
route                          E (eV)         gap (eV)  moments (μB)
lowest of all                  -336684.65894  0.711     Cu +0.00,+0.00
each element's lowest filling  -336684.65893  0.71      Cu +0.00,+0.00
Our code's search              -336684.65894  0.711     Cu +0.00,+0.00
U-ramping                      -336684.65894  0.711     Cu +0.00,+0.00

Starting structure, polymorph S708, as r²SCAN+rVV10 relaxed it
atoms  volume (Å³ an atom)
38     38.642

Our DFT code, linear response in r²SCAN+U, polymorph S708, in a first state, with U in = Cu 4.0 eV, cell repeated 1×1×1
Crystal: 38 atoms, lattice volume = 1468.402 Å³
Cu (atom 0 and its equivalents): n₀ = 9.9100, χ₀ = -0.0242 eV⁻¹, χ = -0.0167 eV⁻¹, U = 18.453 eV
Cu (atom 1 and its equivalents): n₀ = 9.9059, χ₀ = -0.0284 eV⁻¹, χ = -0.0193 eV⁻¹, U = 16.540 eV

Mean energy of the shell's filled levels (eV), polymorph S708, and the U at which r²SCAN+U meets HSE06: U in + (HSE06 − at U in) / (at U in + 1 − at U in)
element  measured from                      HSE06  at U in  at U in + 1  U (eV)
Cu       the mean of the filled I p levels  0.011  -0.535   -0.942       2.66

U by element, polymorph S708. The U used comes from the state before the last search, as the mean over that element's sites, and the last column is how far it moves when recalculated in that search's lowest state
element  U used (eV)  from              change (eV)
Cu       2.66         matched to HSE06  no usable value

Occupation-matrix control in r²SCAN+U, polymorph S708, Cu with 10 electrons: 1 of 1 starts converged (the shell has 1 high-spin filling), and the lowest 1 are listed
start                                     above lowest (eV an ion)  gap (eV)  moments (μB)
↑ z2 xz yz x2-y2 xy, ↓ z2 xz yz x2-y2 xy  0.0000                    0.43      Cu +0.00,+0.00

Our DFT code, U-ramping in r²SCAN+U, polymorph S708 (some columns)
ramp step   1: up U = 0.0000 eV  F+E_penalty+E_count = -336684.89298432 eV  (n_scf = 20, accepted)
ramp step   2: up U = 0.2500 eV  F+E_penalty+E_count = -336684.85868207 eV  (n_scf = 12, accepted)
ramp step   3: up U = 0.5000 eV  F+E_penalty+E_count = -336684.82540624 eV  (n_scf = 12, accepted)
ramp step   4: up U = 1.0000 eV  F+E_penalty+E_count = -336684.76172702 eV  (n_scf = 12, accepted)
ramp step   5: up U = 1.5000 eV  F+E_penalty+E_count = -336684.70158125 eV  (n_scf = 12, accepted)
ramp step   6: up U = 2.2500 eV  F+E_penalty+E_count = -336684.61732480 eV  (n_scf = 13, accepted)
ramp step   7: up U = 2.6600 eV  F+E_penalty+E_count = -336684.57401485 eV  (n_scf = 12, accepted)

The routes to the ground state at that U, polymorph S708. Each is named for its start, which the run is free to leave. The fillings tried have the nominal charge's count of electrons, or one within an electron of it. Where none of them beat the state that the search began with, an element's lowest filling is that state's
route                          E (eV)         gap (eV)  moments (μB)
lowest of all                  -336684.57402  0.428     Cu +0.00,+0.00
each element's lowest filling  -336684.57401  0.428     Cu +0.00,+0.00
Our code's search              -336684.57401  0.428     Cu +0.00,+0.00
U-ramping                      -336684.57401  0.428     Cu +0.00,-0.00

Starting structure, polymorph S9, as r²SCAN+rVV10 relaxed it
atoms  volume (Å³ an atom)
38     38.905

Our DFT code, linear response in r²SCAN+U, polymorph S9, in a first state, with U in = Cu 4.0 eV, cell repeated 2×1×1
Crystal: 76 atoms, lattice volume = 2956.810 Å³
Cu (atom 0 and its equivalents): n₀ = 9.9279, χ₀ = -0.0264 eV⁻¹, χ = -0.0185 eV⁻¹, U = 16.297 eV
Cu (atom 1 and its equivalents): n₀ = 9.9263, χ₀ = -0.0257 eV⁻¹, χ = -0.0180 eV⁻¹, U = 16.628 eV

Mean energy of the shell's filled levels (eV), polymorph S9, and the U at which r²SCAN+U meets HSE06: U in + (HSE06 − at U in) / (at U in + 1 − at U in)
element  measured from                      HSE06  at U in  at U in + 1  U (eV)
Cu       the mean of the filled I p levels  0.49   -0.081   -0.49        2.61

U by element, polymorph S9. The U used comes from the state before the last search, as the mean over that element's sites, and the last column is how far it moves when recalculated in that search's lowest state
element  U used (eV)  from              change (eV)
Cu       2.61         matched to HSE06  no usable value

Occupation-matrix control in r²SCAN+U, polymorph S9, Cu with 10 electrons: 1 of 1 starts converged (the shell has 1 high-spin filling), and the lowest 1 are listed
start                                     above lowest (eV an ion)  gap (eV)  moments (μB)
↑ z2 xz yz x2-y2 xy, ↓ z2 xz yz x2-y2 xy  0.0000                    0.74      Cu +0.00,+0.00

Our DFT code, U-ramping in r²SCAN+U, polymorph S9 (some columns)
ramp step   1: up U = 0.0000 eV  F+E_penalty+E_count = -336684.88221123 eV  (n_scf = 31, accepted)
ramp step   2: up U = 0.2500 eV  F+E_penalty+E_count = -336684.84960568 eV  (n_scf = 12, accepted)
ramp step   3: up U = 0.5000 eV  F+E_penalty+E_count = -336684.81838559 eV  (n_scf = 12, accepted)
ramp step   4: up U = 1.0000 eV  F+E_penalty+E_count = -336684.75984745 eV  (n_scf = 12, accepted)
ramp step   5: up U = 1.5000 eV  F+E_penalty+E_count = -336684.70607176 eV  (n_scf = 12, accepted)
ramp step   6: up U = 2.2500 eV  F+E_penalty+E_count = -336684.63318698 eV  (n_scf = 12, accepted)
ramp step   7: up U = 2.6100 eV  F+E_penalty+E_count = -336684.60109149 eV  (n_scf = 12, accepted)

The routes to the ground state at that U, polymorph S9. Each is named for its start, which the run is free to leave. The fillings tried have the nominal charge's count of electrons, or one within an electron of it. Where none of them beat the state that the search began with, an element's lowest filling is that state's
route                          E (eV)         gap (eV)  moments (μB)
lowest of all                  -336684.60109  0.742     Cu +0.00,+0.00
each element's lowest filling  -336684.60109  0.742     Cu +0.00,+0.00
Our code's search              -336684.60109  0.742     Cu +0.00,+0.00
U-ramping                      -336684.60109  0.743     Cu -0.00,+0.00

Starting structure, polymorph S95, as r²SCAN+rVV10 relaxed it
atoms  volume (Å³ an atom)
38     38.709

Our DFT code, linear response in r²SCAN+U, polymorph S95, in a first state, with U in = Cu 4.0 eV, cell repeated 2×1×1
Crystal: 76 atoms, lattice volume = 2941.858 Å³
Cu (atom 0 and its equivalents): n₀ = 9.9210, χ₀ = -0.0315 eV⁻¹, χ = -0.0215 eV⁻¹, U = 14.835 eV
Cu (atom 1 and its equivalents): n₀ = 9.9248, χ₀ = -0.0312 eV⁻¹, χ = -0.0209 eV⁻¹, U = 15.833 eV

Mean energy of the shell's filled levels (eV), polymorph S95, and the U at which r²SCAN+U meets HSE06: U in + (HSE06 − at U in) / (at U in + 1 − at U in)
element  measured from                      HSE06  at U in  at U in + 1  U (eV)
Cu       the mean of the filled I p levels  0.294  -0.261   -0.665       2.63

U by element, polymorph S95. The U used comes from the state before the last search, as the mean over that element's sites, and the last column is how far it moves when recalculated in that search's lowest state
element  U used (eV)  from              change (eV)
Cu       2.63         matched to HSE06  no usable value

Occupation-matrix control in r²SCAN+U, polymorph S95, Cu with 10 electrons: 1 of 1 starts converged (the shell has 1 high-spin filling), and the lowest 1 are listed
start                                     above lowest (eV an ion)  gap (eV)  moments (μB)
↑ z2 xz yz x2-y2 xy, ↓ z2 xz yz x2-y2 xy  0.0000                    0.44      Cu +0.00,+0.00

Our DFT code, U-ramping in r²SCAN+U, polymorph S95 (some columns)
ramp step   1: up U = 0.0000 eV  F+E_penalty+E_count = -336684.82110227 eV  (n_scf = 39, accepted)
ramp step   2: up U = 0.2500 eV  F+E_penalty+E_count = -336684.78447452 eV  (n_scf = 13, accepted)
ramp step   3: up U = 0.5000 eV  F+E_penalty+E_count = -336684.74948396 eV  (n_scf = 13, accepted)
ramp step   4: up U = 1.0000 eV  F+E_penalty+E_count = -336684.68417346 eV  (n_scf = 13, accepted)
ramp step   5: up U = 1.5000 eV  F+E_penalty+E_count = -336684.62464013 eV  (n_scf = 13, accepted)
ramp step   6: up U = 2.2500 eV  F+E_penalty+E_count = -336684.54487139 eV  (n_scf = 14, accepted)
ramp step   7: up U = 2.6300 eV  F+E_penalty+E_count = -336684.50824872 eV  (n_scf = 12, accepted)

The routes to the ground state at that U, polymorph S95. Each is named for its start, which the run is free to leave. The fillings tried have the nominal charge's count of electrons, or one within an electron of it. Where none of them beat the state that the search began with, an element's lowest filling is that state's
route                          E (eV)         gap (eV)  moments (μB)
lowest of all                  -336684.50825  0.435     Cu -0.00,-0.00
each element's lowest filling  -336684.50825  0.436     Cu +0.00,+0.00
Our code's search              -336684.50825  0.435     Cu +0.00,+0.00
U-ramping                      -336684.50825  0.435     Cu -0.00,-0.00
